# Inelastic neutron scattering: Na4MnSiPt2Pb4CSeF36, polymorph S518

The nominal charges in Na4MnSiPt2Pb4CSeF36 are Na +1, Mn +4, Si +4, Pt +4, Pb +2, C +4, Se +4 and F -1.

Inelastic neutron scattering of polymorph S518: peaks of a powder's coherent one-phonon spectrum at 20 K, from the learned potential's phonons, averaged over Q from 2 to 10 1/Å
A peak is a bin, 1.30 meV wide, that stands over three combined standard errors above the dip between it and any higher one. The search starts after the first bin that lies wholly above 0.1 THz, and at most the ten highest are listed.
| Energy (meV) | THz | S (fm² per meV and atom) | Standard error of S over ten batches of directions |
| --- | --- | --- | --- |
| 3.2 | 0.78 | 0.3961 | ±0.0050 |
| 9.7 | 2.35 | 0.2010 | ±0.0012 |
| 12.3 | 2.98 | 0.1676 | ±0.0011 |
| 16.2 | 3.92 | 0.0857 | ±0.0009 |
| 20.1 | 4.86 | 0.0552 | ±0.0008 |
| 25.3 | 6.11 | 0.0507 | ±0.0005 |
| 30.4 | 7.36 | 0.0723 | ±0.0011 |
| 33.0 | 7.99 | 0.0514 | ±0.0006 |
| 35.6 | 8.62 | 0.0530 | ±0.0007 |
| 40.8 | 9.87 | 0.0257 | ±0.0006 |

Limits and warnings
The bars cover the sampling alone. Incoherent scattering, absorption, scattering by several phonons and the modes' widths are left out, as is which Q and E an instrument can reach.
In S518 62% of the rms force at 300 K isn't harmonic, so its values at that temperature and above are rough.
No separate long-range electric term is added to the phonons, so the splitting of longitudinal from transverse optical modes is missing at Γ and rough near it.
The potential has no spins, and magnetic scattering is left out.

Wall time and hardware
The phonons, the pair distributions and the neutron spectra together, in the learned potential, for S518 (50 atoms in the cell): 78 s on one H100 and 20 CPU cores, both shared with up to five other calculations.
